# Searches of neighbouring compositions: KRbNb3TlO9

DFT here is VASP in r²SCAN+rVV10. “The potential” is a learned interatomic potential.

KRbNb4Tl2O12, as DFT relaxed it:
P-1; a 8.238, b 9.577, c 9.693, α 66.7, β 66.5, γ 89.2
K 2i 0.368 0.058 0.255
Rb 2i 0.014 0.738 0.495
Nb 2i 0.708 0.513 0.972
Nb 2i 0.424 0.667 0.195
Nb 2i 0.105 0.836 0.798
Nb 2i 0.192 0.990 0.014
Tl 2i 0.532 0.741 0.524
Tl 2i 0.127 0.416 0.747
O 2i 0.248 0.857 0.590
O 2i 0.378 0.652 0.399
O 2i 0.489 0.353 0.049
O 2i 0.036 0.147 0.950
O 2i 0.038 0.006 0.237
O 2i 0.752 0.497 0.758
O 2i 0.382 0.464 0.815
O 2i 0.712 0.036 0.191
O 2i 0.616 0.859 0.055
O 2i 0.165 0.643 0.947
O 2i 0.899 0.686 0.845
O 2i 0.258 0.814 0.149
Rb has 6 O at 2.73–2.98 Å; K has 5 O at 2.64–2.86 Å (and the next at 3.17); Nb has 5 or 6 O at 1.81–2.13 Å (and the next at 2.27); Tl has 3 O at 2.42–2.81 Å (and the next at 3.05).

The relaxation of KRbNb4Tl2O12 on the coarser k-mesh, printed by the script:
step   energy/eV  volume/Å³  force/(eV/Å)  pressure/GPa  cycles
   1  -706.91944    632.023        0.2569         1.226      13
   2  -706.89372    644.741        0.2519         0.135      36
   3  -706.95562     634.18        0.0671         0.071      54
   4  -706.95363    635.162        0.0837        -0.154      21
   5  -706.96014    634.616        0.0155         0.023      20

VASP's OSZICAR for KRbNb4Tl2O12, on the final 3×3×3 k-mesh:
       N       E                     dE             d eps       ncg     rms          rms(c)
DAV:   1    -0.713308223193E+03   -0.71331E+03   -0.38788E+01  9584   0.228E+01    0.387E+01
DAV:   2    -0.706877974120E+03    0.64302E+01   -0.24366E+01 10432   0.253E+01    0.120E+01
DAV:   3    -0.706968395596E+03   -0.90421E-01   -0.27264E+00 10792   0.825E+00    0.122E+01
DAV:   4    -0.706975015433E+03   -0.66198E-02   -0.44866E-01 11472   0.304E+00    0.204E+00
DAV:   5    -0.706959673931E+03    0.15342E-01   -0.10492E-01 11904   0.158E+00    0.183E+00
DAV:   6    -0.706960062246E+03   -0.38832E-03   -0.16024E-02 11576   0.604E-01    0.152E+00
DAV:   7    -0.706959845155E+03    0.21709E-03   -0.72295E-03 11936   0.482E-01    0.877E-01
DAV:   8    -0.706959704418E+03    0.14074E-03   -0.16453E-03 11672   0.251E-01    0.610E-01
DAV:   9    -0.706959653907E+03    0.50511E-04   -0.12716E-03 11928   0.189E-01    0.534E-01
DAV:  10    -0.706959632524E+03    0.21384E-04   -0.21376E-04 10352   0.926E-02    0.138E-01
DAV:  11    -0.706959625997E+03    0.65269E-05   -0.55278E-05  7136   0.407E-02
   1 F= -.70695963E+03 E0= -.70695963E+03  d E =-.389186E-54

KRb2Nb4TlO12, as DFT relaxed it:
P1; a 5.080, b 8.697, c 14.950, α 89.3, β 88.3, γ 86.3
K 0.386 0.205 0.760
K 0.911 0.491 0.901
Rb 0.589 0.320 0.255
Rb 0.609 0.818 0.251
Rb 0.124 0.521 0.106
Rb 0.098 0.021 0.399
Nb 0.029 0.560 0.395
Nb 0.052 0.069 0.106
Nb 0.457 0.303 0.503
Nb 0.547 0.201 0.988
Nb 0.987 0.940 0.889
Nb 0.936 0.439 0.617
Nb 0.492 0.807 0.006
Nb 0.505 0.697 0.510
Tl 0.412 0.673 0.760
Tl 0.899 0.976 0.622
O 0.928 0.070 0.219
O 0.929 0.556 0.282
O 0.601 0.132 0.452
O 0.407 0.372 0.937
O 0.241 0.364 0.397
O 0.843 0.259 0.053
O 0.768 0.965 0.035
O 0.321 0.688 0.391
O 0.808 0.752 0.440
O 0.267 0.875 0.111
O 0.732 0.460 0.468
O 0.343 0.198 0.107
O 0.038 0.442 0.731
O 0.133 0.935 0.778
O 0.630 0.636 0.057
O 0.340 0.867 0.555
O 0.192 0.749 0.942
O 0.719 0.636 0.615
O 0.640 0.314 0.621
O 0.269 0.044 0.960
O 0.768 0.131 0.882
O 0.152 0.246 0.573
O 0.697 0.808 0.887
O 0.227 0.539 0.543
Rb has 5 to 8 O at 2.73–3.28 Å (and the next at 3.30); K has 6 or 7 O at 2.61–3.08 Å (and the next at 3.28); Nb has 5 O at 1.77–2.09 Å (and the next at 2.38); Tl has 3 or 5 O at 2.55–2.98 Å (and the next at 3.14).

The relaxation of KRb2Nb4TlO12 on the coarser k-mesh, printed by the script:
step   energy/eV  volume/Å³  force/(eV/Å)  pressure/GPa  cycles
   1  -637.32286    656.866        0.2532         1.012      11
   2  -637.28753    670.078        0.2779         0.141      19
   3  -637.35887    660.646        0.0881        -0.077       5
   4  -637.35383    656.578        0.1438         0.064      23
   5   -637.3646    658.733        0.0167         0.002      25

VASP's OSZICAR for KRb2Nb4TlO12, on the final 5×3×2 k-mesh:
       N       E                     dE             d eps       ncg     rms          rms(c)
DAV:   1     0.613819773182E+04    0.61382E+04   -0.16701E+05  7040   0.188E+03
DAV:   2     0.631706556757E+03   -0.55065E+04   -0.51707E+04  8748   0.932E+02
DAV:   3    -0.730497680276E+03   -0.13622E+04   -0.12866E+04 10792   0.416E+02
DAV:   4    -0.867323676557E+03   -0.13683E+03   -0.13475E+03 12320   0.164E+02
DAV:   5    -0.877363888328E+03   -0.10040E+02   -0.99308E+01 12752   0.459E+01
DAV:   6    -0.878994421390E+03   -0.16305E+01   -0.16222E+01 13472   0.142E+01    0.344E+02
DAV:   7    -0.706047102143E+03    0.17295E+03   -0.17821E+01 10776   0.282E+01    0.204E+02
DAV:   8    -0.661615797469E+03    0.44431E+02   -0.43125E+01 13224   0.263E+01    0.105E+02
DAV:   9    -0.656472193363E+03    0.51436E+01   -0.95354E+00 12376   0.119E+01    0.119E+02
DAV:  10    -0.660807039347E+03   -0.43348E+01   -0.99753E-01 13056   0.503E+00    0.128E+02
DAV:  11    -0.635851889986E+03    0.24955E+02   -0.11729E+02 12080   0.425E+01    0.573E+01
DAV:  12    -0.637411419006E+03   -0.15595E+01   -0.13686E+01 10544   0.169E+01    0.757E+01
DAV:  13    -0.637297709229E+03    0.11371E+00   -0.31110E+00 12696   0.943E+00    0.501E+01
DAV:  14    -0.637554077653E+03   -0.25637E+00   -0.20487E+00 12456   0.550E+00    0.521E+01
DAV:  15    -0.637481278116E+03    0.72800E-01   -0.40355E-01 12232   0.397E+00    0.477E+01
DAV:  16    -0.637367422377E+03    0.11386E+00   -0.45110E-01 11816   0.373E+00    0.454E+01
DAV:  17    -0.637436294217E+03   -0.68872E-01   -0.35002E-01 11528   0.287E+00    0.521E+01
DAV:  18    -0.637431043346E+03    0.52509E-02   -0.38590E-02 12152   0.104E+00    0.504E+01
DAV:  19    -0.637420410011E+03    0.10633E-01   -0.49097E-03 13360   0.397E-01    0.476E+01
DAV:  20    -0.637403047637E+03    0.17362E-01   -0.13191E-02 12160   0.492E-01    0.399E+01
DAV:  21    -0.637394708291E+03    0.83393E-02   -0.27448E-01 11216   0.182E+00    0.427E+01
DAV:  22    -0.637398734563E+03   -0.40263E-02   -0.67348E-02 12240   0.102E+00    0.422E+01
DAV:  23    -0.637395170232E+03    0.35643E-02   -0.94681E-03 12800   0.526E-01    0.413E+01
DAV:  24    -0.637388339803E+03    0.68304E-02   -0.26405E-03 12152   0.226E-01    0.392E+01
DAV:  25    -0.637385148384E+03    0.31914E-02   -0.68517E-03 12664   0.366E-01    0.385E+01
DAV:  26    -0.637394606489E+03   -0.94581E-02   -0.11160E-02 11952   0.487E-01    0.401E+01
DAV:  27    -0.637365180906E+03    0.29426E-01   -0.18243E-01 10016   0.119E+00    0.947E+00
DAV:  28    -0.637369930600E+03   -0.47497E-02   -0.53188E-02 11008   0.920E-01    0.308E+00
DAV:  29    -0.637371074325E+03   -0.11437E-02   -0.18332E-02 11912   0.524E-01    0.359E+00
DAV:  30    -0.637371008197E+03    0.66128E-04   -0.22498E-03 12808   0.176E-01    0.276E+00
DAV:  31    -0.637370814355E+03    0.19384E-03   -0.40397E-04 11016   0.765E-02    0.264E+00
DAV:  32    -0.637370468056E+03    0.34630E-03   -0.10137E-04  9192   0.368E-02    0.244E+00
DAV:  33    -0.637370387219E+03    0.80838E-04   -0.60347E-04 11000   0.705E-02    0.256E+00
DAV:  34    -0.637367740259E+03    0.26470E-02   -0.18059E-03 11680   0.207E-01    0.371E+00
DAV:  35    -0.637363726417E+03    0.40138E-02   -0.15869E-02 10432   0.523E-01    0.359E+00
DAV:  36    -0.637364584268E+03   -0.85785E-03   -0.64916E-03 11832   0.274E-01    0.461E+00
DAV:  37    -0.637364529832E+03    0.54436E-04   -0.53845E-04 11200   0.992E-02    0.475E+00
DAV:  38    -0.637364787864E+03   -0.25803E-03   -0.38284E-04 10584   0.676E-02    0.549E+00
DAV:  39    -0.637364715117E+03    0.72747E-04   -0.31254E-04 10312   0.579E-02    0.551E+00
DAV:  40    -0.637364466844E+03    0.24827E-03   -0.46789E-04 10288   0.819E-02    0.472E+00
DAV:  41    -0.637364440953E+03    0.25891E-04   -0.72862E-04 11072   0.742E-02    0.373E+00
DAV:  42    -0.637364398372E+03    0.42581E-04   -0.81999E-05  7752   0.391E-02    0.360E+00
DAV:  43    -0.637364319679E+03    0.78693E-04   -0.11333E-04  8016   0.400E-02    0.291E+00
DAV:  44    -0.637364162256E+03    0.15742E-03   -0.41781E-04 11344   0.698E-02    0.176E+00
DAV:  45    -0.637364095387E+03    0.66869E-04   -0.19189E-04 11408   0.561E-02    0.152E+00
DAV:  46    -0.637364068616E+03    0.26771E-04   -0.66964E-05  6424   0.363E-02    0.138E+00
DAV:  47    -0.637364002840E+03    0.65775E-04   -0.13354E-04  9784   0.469E-02    0.116E+00
DAV:  48    -0.637363963407E+03    0.39433E-04   -0.43610E-05  7312   0.373E-02    0.903E-01
DAV:  49    -0.637363929316E+03    0.34091E-04   -0.19612E-04 11608   0.573E-02    0.509E-01
DAV:  50    -0.637363928625E+03    0.69154E-06   -0.13313E-05  4608   0.270E-02
   1 F= -.63736393E+03 E0= -.63736393E+03  d E =-.916258E-43

K2RbNb4TlO12, as DFT relaxed it:
P1; a 3.945, b 4.041, c 17.864, α 94.4, β 90.0, γ 90.0
K 0.504 0.523 0.109
K 0.504 0.444 0.881
Rb 0.003 0.211 0.495
Nb 0.004 0.997 0.998
Nb 0.004 0.081 0.227
Nb 0.503 0.730 0.625
Nb 0.004 0.930 0.770
Tl 0.504 0.635 0.347
O 0.504 0.956 0.988
O 0.004 0.458 0.990
O 0.005 0.006 0.102
O 0.505 0.036 0.217
O 0.005 0.544 0.219
O 0.006 0.082 0.331
O 0.503 0.739 0.524
O 0.503 0.281 0.629
O 0.003 0.801 0.650
O 0.504 0.861 0.751
O 0.004 0.377 0.769
O 0.004 0.919 0.875
Rb has 8 O at 2.82–3.34 Å (and the next at 3.51); K has 12 O at 2.70–3.18 Å; Nb has 4 to 6 O at 1.81–2.21 Å, not counting longer bonds; Tl has 9 O at 2.70–3.22 Å.

The relaxation of K2RbNb4TlO12 on the coarser k-mesh, printed by the script:
step   energy/eV  volume/Å³  force/(eV/Å)  pressure/GPa  cycles
   1  -311.35685    282.803         0.269          1.29      12
   2  -311.37266    283.943        0.0887         0.084      17
   3  -311.37356    283.948        0.0192         -0.04      26

VASP's OSZICAR for K2RbNb4TlO12, on the final 6×6×2 k-mesh:
       N       E                     dE             d eps       ncg     rms          rms(c)
DAV:   1    -0.328063072482E+03   -0.32806E+03   -0.34289E+01 14904   0.569E+01    0.450E+01
DAV:   2    -0.416542764405E+03   -0.88480E+02   -0.11542E+03 16000   0.869E+01    0.631E+01
DAV:   3    -0.329635676270E+03    0.86907E+02   -0.32258E+02 15424   0.653E+01    0.280E+01
DAV:   4    -0.315870051778E+03    0.13766E+02   -0.38557E+01 15352   0.411E+01    0.187E+01
DAV:   5    -0.311586510489E+03    0.42835E+01   -0.18960E+01 15728   0.206E+01    0.115E+01
DAV:   6    -0.311568588107E+03    0.17922E-01   -0.20645E+00 15568   0.837E+00    0.111E+01
DAV:   7    -0.311538203912E+03    0.30384E-01   -0.30291E-01 15568   0.325E+00    0.880E+00
DAV:   8    -0.311546757414E+03   -0.85535E-02   -0.27183E-01 14336   0.415E+00    0.661E+00
DAV:   9    -0.311483220719E+03    0.63537E-01   -0.11073E-01 14208   0.340E+00    0.165E+00
DAV:  10    -0.311484590325E+03   -0.13696E-02   -0.26498E-02 16224   0.931E-01    0.203E+00
DAV:  11    -0.311478738556E+03    0.58518E-02   -0.39763E-03 14656   0.420E-01    0.175E+00
DAV:  12    -0.311464626114E+03    0.14112E-01   -0.26062E-03 16224   0.390E-01    0.177E+00
DAV:  13    -0.311411753544E+03    0.52873E-01   -0.31676E-02 15104   0.198E+00    0.175E+00
DAV:  14    -0.311402952968E+03    0.88006E-02   -0.30612E-02 15352   0.904E-01    0.109E+00
DAV:  15    -0.311402462008E+03    0.49096E-03   -0.31063E-03 13936   0.317E-01    0.866E-01
DAV:  16    -0.311404055267E+03   -0.15933E-02   -0.21592E-04 15744   0.179E-01    0.638E-01
DAV:  17    -0.311402016597E+03    0.20387E-02   -0.59013E-04 13408   0.222E-01    0.421E-01
DAV:  18    -0.311394087659E+03    0.79289E-02   -0.42792E-03 14616   0.748E-01    0.121E+00
DAV:  19    -0.311391107406E+03    0.29803E-02   -0.31580E-03 15064   0.347E-01    0.113E+00
DAV:  20    -0.311389431182E+03    0.16762E-02   -0.13986E-03 15792   0.205E-01    0.952E-01
DAV:  21    -0.311387101720E+03    0.23295E-02   -0.56713E-04 15544   0.305E-01    0.864E-01
DAV:  22    -0.311383669236E+03    0.34325E-02   -0.45027E-03 14896   0.840E-01    0.246E-01
DAV:  23    -0.311383787090E+03   -0.11785E-03   -0.38127E-03 14976   0.293E-01    0.228E-01
DAV:  24    -0.311383702208E+03    0.84883E-04   -0.34553E-04 16032   0.129E-01    0.246E-01
DAV:  25    -0.311383712444E+03   -0.10237E-04   -0.12401E-04 12616   0.692E-02    0.260E-01
DAV:  26    -0.311383711827E+03    0.61768E-06   -0.45155E-06  7776   0.171E-02
   1 F= -.31138371E+03 E0= -.31138371E+03  d E =-.554348E-27

K2RbNb5Tl2O15, as DFT relaxed it:
Cm; a 5.743, b 5.724, c 20.223, α 90.0, β 90.3, γ 90.0
K 2a 0.979 0.500 0.104
K 2a 0.979 0.500 0.504
Rb 2a 0.982 0.500 0.905
Nb 2a 0.466 0.500 0.008
Nb 2a 0.463 0.500 0.206
Nb 2a 0.465 0.500 0.408
Nb 2a 0.462 0.500 0.605
Nb 2a 0.465 0.500 0.807
Tl 2a 0.975 0.500 0.304
Tl 2a 0.974 0.500 0.703
O 2a 0.498 0.500 0.101
O 2a 0.496 0.500 0.300
O 2a 0.498 0.500 0.500
O 2a 0.496 0.500 0.699
O 2a 0.494 0.500 0.900
O 4b 0.249 0.747 0.198
O 4b 0.248 0.748 0.404
O 4b 0.248 0.747 0.597
O 4b 0.248 0.747 0.802
O 4b 0.249 0.747 0.004
Rb has 12 O at 2.81–2.95 Å; K has 12 O at 2.73–2.98 Å; Nb has 6 O at 1.88–2.20 Å; Tl has 12 O at 2.75–3.02 Å.

The relaxation of K2RbNb5Tl2O15 on the coarser k-mesh, printed by the script:
step   energy/eV  volume/Å³  force/(eV/Å)  pressure/GPa  cycles
   1  -418.79632     331.26        0.2332         1.529      13
   2  -418.84738    333.786        0.1614         0.126      19
   3  -418.86477    334.163        0.0779        -0.005      23
   4  -418.87648    334.432        0.1116         0.444      32
   5  -418.87692     335.09        0.0848         -0.05      15
   6  -418.87823    335.254        0.0086        -0.035      20
   7  -418.83966    335.254        0.2839         0.068      12
   8   -418.8843      333.4        0.1411         0.065      17
   9  -418.88968    332.542        0.0955         0.161      15
  10  -418.89542    332.066        0.0511         0.106      15
  11  -418.89842    332.025        0.0302         0.182      17
  12  -418.89963    332.409         0.034         0.097      18

VASP's OSZICAR for K2RbNb5Tl2O15, on the final 6×6×1 k-mesh:
       N       E                     dE             d eps       ncg     rms          rms(c)
DAV:   1    -0.449010950084E+03   -0.44901E+03   -0.33007E+01  6016   0.604E+01    0.573E+01
DAV:   2    -0.727206706406E+03   -0.27820E+03   -0.83358E+02  6304   0.143E+02    0.840E+01
DAV:   3    -0.429117404549E+03    0.29809E+03   -0.37316E+02  6288   0.125E+02    0.360E+01
DAV:   4    -0.422846758362E+03    0.62706E+01   -0.14548E+02  6128   0.509E+01    0.247E+01
DAV:   5    -0.419536463388E+03    0.33103E+01   -0.47443E+01  6488   0.291E+01    0.176E+01
DAV:   6    -0.420799298428E+03   -0.12628E+01   -0.19257E+01  6472   0.167E+01    0.173E+01
DAV:   7    -0.419450369111E+03    0.13489E+01   -0.10166E+01  6112   0.121E+01    0.172E+01
DAV:   8    -0.419596775387E+03   -0.14641E+00   -0.94730E-01  6096   0.363E+00    0.144E+01
DAV:   9    -0.419445816325E+03    0.15096E+00   -0.48817E-01  6640   0.504E+00    0.967E+00
DAV:  10    -0.419285128333E+03    0.16069E+00   -0.91469E-01  6160   0.635E+00    0.108E+01
DAV:  11    -0.419208692308E+03    0.76436E-01   -0.18847E-01  5896   0.227E+00    0.821E+00
DAV:  12    -0.419109613906E+03    0.99078E-01   -0.38054E-02  6464   0.166E+00    0.640E+00
DAV:  13    -0.419056344492E+03    0.53269E-01   -0.34088E-02  6104   0.202E+00    0.513E+00
DAV:  14    -0.418964214146E+03    0.92130E-01   -0.58249E-02  6176   0.236E+00    0.330E+00
DAV:  15    -0.418935784198E+03    0.28430E-01   -0.69730E-02  6032   0.150E+00    0.246E+00
DAV:  16    -0.418931142303E+03    0.46419E-02   -0.14042E-02  6064   0.609E-01    0.229E+00
DAV:  17    -0.418932133985E+03   -0.99168E-03   -0.12653E-03  6312   0.219E-01    0.233E+00
DAV:  18    -0.418915680231E+03    0.16454E-01   -0.39492E-03  6152   0.103E+00    0.187E+00
DAV:  19    -0.418903334727E+03    0.12346E-01   -0.11581E-02  6048   0.127E+00    0.129E+00
DAV:  20    -0.418899569948E+03    0.37648E-02   -0.12473E-02  6144   0.942E-01    0.844E-01
DAV:  21    -0.418900117667E+03   -0.54772E-03   -0.78427E-03  5792   0.423E-01    0.688E-01
DAV:  22    -0.418900038079E+03    0.79588E-04   -0.49743E-04  6040   0.133E-01    0.647E-01
DAV:  23    -0.418900054107E+03   -0.16027E-04   -0.16712E-04  5512   0.655E-02    0.645E-01
DAV:  24    -0.418900035817E+03    0.18290E-04   -0.55201E-06  3016   0.334E-02    0.635E-01
DAV:  25    -0.418900111355E+03   -0.75538E-04   -0.87690E-04  6152   0.519E-01    0.437E-01
DAV:  26    -0.418900647200E+03   -0.53585E-03   -0.14637E-03  6120   0.472E-01    0.471E-01
DAV:  27    -0.418900122679E+03    0.52452E-03   -0.80926E-04  5648   0.327E-01    0.293E-01
DAV:  28    -0.418899913544E+03    0.20913E-03   -0.24350E-04  5968   0.152E-01    0.215E-01
DAV:  29    -0.418899896669E+03    0.16875E-04   -0.10710E-04  5368   0.604E-02    0.225E-01
DAV:  30    -0.418899782471E+03    0.11420E-03   -0.10718E-05  2904   0.108E-01    0.217E-01
DAV:  31    -0.418899735136E+03    0.47336E-04   -0.16269E-04  5616   0.105E-01    0.285E-01
DAV:  32    -0.418899736222E+03   -0.10863E-05   -0.71218E-05  5032   0.479E-02
   1 F= -.41889974E+03 E0= -.41889974E+03  d E =-.182836E-63

The lowest states of the two searches for KRb2Nb5Tl2O15, in the potential:
group  atoms  Å³/atom  meV/atom
P-1       50    16.03       0.0
P1        50    16.01       0.0
P1        50    15.99       0.5
P1        50    16.00       0.6
P-1       50    16.00       0.8
P1        50    15.97       1.3
P1        50    15.98       1.4
P1        50    15.99       1.4
P1        50    16.00       1.4
P1        50    15.99       1.5
P1        50    15.99       1.5
P1        50    15.98       1.6

The lowest of them:
P-1; a 8.858, b 9.376, c 10.421, α 81.3, β 84.6, γ 69.7
K 2i 0.445 0.348 0.530
Rb 2i 0.336 0.261 0.264
Rb 2i 0.759 0.059 0.678
Nb 2i 0.568 0.540 0.118
Nb 2i 0.610 0.868 0.093
Nb 2i 0.198 0.734 0.701
Nb 2i 0.235 0.058 0.675
Nb 2i 0.980 0.340 0.514
Tl 2i 0.842 0.153 0.964
Tl 2i 0.981 0.441 0.857
O 2i 0.774 0.944 0.122
O 2i 0.558 0.250 0.868
O 2i 0.772 0.343 0.120
O 2i 0.401 0.472 0.083
O 2i 0.403 0.059 0.087
O 2i 0.641 0.146 0.358
O 2i 0.407 0.125 0.704
O 2i 0.141 0.456 0.456
O 2i 0.411 0.539 0.702
O 2i 0.021 0.665 0.686
O 2i 0.026 0.254 0.690
O 2i 0.265 0.342 0.917
O 2i 0.204 0.716 0.504
O 2i 0.924 0.063 0.273
O 2i 0.190 0.146 0.501
Rb has 6 O at 2.70–3.00 Å (and the next at 3.45); K has 6 O at 2.64–2.95 Å (and the next at 3.35); Nb has 6 O at 1.88–2.13 Å; Tl has 3 O at 2.46–2.64 Å (and the next at 3.22); Nb–Nb contacts of 3.10–3.12 Å.

The lowest states of the two searches for K2RbNb5Tl2O15, in the potential:
group  atoms  Å³/atom  meV/atom
Cm        25    13.25       0.0
Cm        25    13.25       0.0
P1        50    13.25       0.0
P1        50    13.25       0.1
P1        50    13.25       0.1
P1        50    13.26       0.1
P1        50    13.25       0.1
P1        50    13.25       0.1
Cm        50    13.25       0.2
P1        50    13.25       0.2
P1        50    13.25       0.2
P1        50    13.25       0.2

The lowest of them:
Cm; a 5.733, b 5.712, c 20.231, α 90.0, β 90.3, γ 90.0
K 2a 0.979 0.500 0.105
K 2a 0.979 0.500 0.504
Rb 2a 0.982 0.500 0.905
Nb 2a 0.464 0.500 0.009
Nb 2a 0.462 0.500 0.206
Nb 2a 0.464 0.500 0.408
Nb 2a 0.461 0.500 0.606
Nb 2a 0.464 0.500 0.808
Tl 2a 0.974 0.500 0.305
Tl 2a 0.974 0.500 0.704
O 2a 0.499 0.500 0.100
O 2a 0.497 0.500 0.300
O 2a 0.498 0.500 0.500
O 2a 0.496 0.500 0.699
O 2a 0.494 0.500 0.900
O 4b 0.250 0.747 0.198
O 4b 0.249 0.748 0.403
O 4b 0.249 0.747 0.597
O 4b 0.248 0.747 0.802
O 4b 0.250 0.747 0.003
Rb has 12 O at 2.80–2.95 Å; K has 12 O at 2.72–2.98 Å; Nb has 6 O at 1.86–2.21 Å; Tl has 12 O at 2.74–3.03 Å.

The lowest states of the two searches for K2Rb2Nb5TlO15, in the potential:
group  atoms  Å³/atom  meV/atom
Cm        50    13.24       0.0
Cm        25    13.23       0.0
Cm        25    13.23       0.0
Cm        25    13.23       0.0
Cm        25    13.23       0.0
Cm        50    13.24       0.0
Cm        50    13.23       0.1
Cm        50    13.23       0.1
P1        50    13.23       0.1
P1        50    13.24       0.1
Cm        50    13.23       0.2
P1        50    13.24       0.2

The lowest of them:
Cm; a 40.829, b 5.710, c 5.730, α 90.0, β 97.8, γ 90.0
K 2a 0.099 0.500 0.635
K 2a 0.400 0.500 0.936
K 2a 0.099 0.000 0.135
K 2a 0.400 0.000 0.435
Rb 2a 0.500 0.000 0.538
Rb 2a 0.199 0.500 0.737
Rb 2a 0.301 0.500 0.838
Rb 2a 0.500 0.500 0.038
Nb 2a 0.048 0.500 0.068
Nb 2a 0.248 0.500 0.269
Nb 2a 0.349 0.500 0.369
Nb 2a 0.448 0.500 0.469
Nb 2a 0.147 0.500 0.169
Nb 2a 0.049 0.000 0.568
Nb 2a 0.248 0.000 0.768
Nb 2a 0.349 0.000 0.868
Nb 2a 0.448 0.000 0.968
Nb 2a 0.147 0.000 0.668
Tl 2a 0.199 0.000 0.232
Tl 2a 0.300 0.000 0.332
O 4b 0.052 0.747 0.857
O 4b 0.150 0.747 0.956
O 4b 0.251 0.746 0.056
O 4b 0.353 0.746 0.157
O 4b 0.451 0.747 0.256
O 2a 0.002 0.500 0.053
O 2a 0.101 0.500 0.157
O 2a 0.202 0.500 0.252
O 2a 0.303 0.500 0.352
O 2a 0.402 0.500 0.457
O 4b 0.052 0.247 0.357
O 4b 0.150 0.248 0.457
O 4b 0.251 0.249 0.559
O 4b 0.353 0.248 0.660
O 4b 0.451 0.247 0.756
O 2a 0.002 0.000 0.553
O 2a 0.102 0.000 0.657
O 2a 0.202 0.000 0.756
O 2a 0.303 0.000 0.856
O 2a 0.402 0.000 0.957
Rb has 12 O at 2.79–2.97 Å; K has 12 O at 2.73–2.98 Å; Nb has 6 O at 1.86–2.21 Å; Tl has 12 O at 2.74–3.02 Å.

The lowest states of the two searches for KRbNb4Tl2O12, in the potential:
group  atoms  Å³/atom  meV/atom
P-1       40    15.80       0.0
P1        40    15.77       0.9
P1        40    15.77       0.9
P1        40    15.77       1.0
P-1       40    15.77       1.5
P-1       40    15.80       1.9
P-1       40    15.81       1.9
P-1       40    15.82       1.9
C2        40    15.81       1.9
P-1       40    15.82       2.1
P1        20    15.83       2.2
P1        40    15.81       2.7

The lowest of them:
P-1; a 8.233, b 9.557, c 9.663, α 66.8, β 66.6, γ 89.3
K 2i 0.369 0.059 0.255
Rb 2i 0.014 0.736 0.496
Nb 2i 0.708 0.512 0.974
Nb 2i 0.422 0.665 0.194
Nb 2i 0.103 0.838 0.798
Nb 2i 0.193 0.990 0.013
Tl 2i 0.528 0.737 0.528
Tl 2i 0.124 0.412 0.751
O 2i 0.245 0.857 0.591
O 2i 0.378 0.653 0.398
O 2i 0.490 0.353 0.047
O 2i 0.035 0.147 0.952
O 2i 0.038 0.005 0.238
O 2i 0.753 0.498 0.757
O 2i 0.382 0.464 0.814
O 2i 0.713 0.035 0.192
O 2i 0.617 0.859 0.055
O 2i 0.167 0.643 0.948
O 2i 0.898 0.685 0.848
O 2i 0.260 0.815 0.147
Rb has 6 O at 2.73–2.97 Å; K has 5 O at 2.64–2.86 Å (and the next at 3.17); Nb has 5 or 6 O at 1.80–2.14 Å (and the next at 2.24); Tl has 3 O at 2.41–2.78 Å (and the next at 3.10).

The lowest states of the two searches for KRb2Nb4TlO12, in the potential:
group  atoms  Å³/atom  meV/atom
P1        40    16.42       0.0
P1        40    16.29       0.5
P-1       40    16.67       0.6
P1        40    16.67       1.0
P1        40    16.61       1.0
P1        40    16.47       1.1
P1        40    16.61       1.1
P1        40    16.35       1.4
P1        20    16.66       1.6
P1        40    16.63       1.8
P1        40    16.64       1.9
P1        40    16.61       1.9

The lowest of them:
P1; a 5.068, b 8.703, c 14.928, α 89.3, β 88.5, γ 86.3
K 0.387 0.207 0.760
K 0.909 0.492 0.901
Rb 0.594 0.316 0.256
Rb 0.610 0.814 0.250
Rb 0.125 0.520 0.106
Rb 0.100 0.020 0.398
Nb 0.033 0.559 0.396
Nb 0.054 0.066 0.106
Nb 0.455 0.304 0.503
Nb 0.548 0.200 0.991
Nb 0.982 0.942 0.890
Nb 0.934 0.439 0.616
Nb 0.488 0.808 0.005
Nb 0.510 0.696 0.509
Tl 0.412 0.680 0.758
Tl 0.902 0.980 0.620
O 0.928 0.066 0.218
O 0.929 0.554 0.283
O 0.602 0.135 0.453
O 0.405 0.370 0.940
O 0.241 0.362 0.396
O 0.843 0.258 0.055
O 0.767 0.966 0.033
O 0.323 0.687 0.389
O 0.810 0.752 0.439
O 0.267 0.872 0.111
O 0.734 0.461 0.470
O 0.343 0.196 0.110
O 0.038 0.443 0.729
O 0.129 0.940 0.780
O 0.629 0.637 0.054
O 0.344 0.865 0.554
O 0.190 0.749 0.941
O 0.719 0.636 0.615
O 0.641 0.314 0.622
O 0.267 0.042 0.962
O 0.765 0.133 0.883
O 0.152 0.246 0.572
O 0.694 0.810 0.886
O 0.227 0.538 0.540
Rb has 5 or 8 O at 2.73–3.30 Å (and the next at 3.32); K has 6 or 7 O at 2.60–3.08 Å (and the next at 3.27); Nb has 5 O at 1.77–2.09 Å (and the next at 2.34); Tl has 3 or 5 O at 2.57–2.97 Å (and the next at 3.11).

The lowest states of the two searches for K2RbNb4TlO12, in the potential:
group  atoms  Å³/atom  meV/atom
P1        20    14.14       0.0
P1        20    14.14       0.0
P1        40    14.12       0.8
Cm        20    13.18       0.9
Pm        20    13.18       0.9
Pm        20    13.18       0.9
Cm        20    13.18       0.9
Cm        20    13.18       0.9
Cm        40    13.18       1.0
Cc        40    13.18       1.0
Pm        40    13.18       1.1
P1        20    13.18       1.2

The lowest of them:
P1; a 3.935, b 4.051, c 17.790, α 94.3, β 90.1, γ 90.0
K 0.506 0.524 0.109
K 0.504 0.448 0.881
Rb 0.001 0.212 0.496
Nb 0.005 0.001 0.998
Nb 0.005 0.082 0.227
Nb 0.501 0.727 0.626
Nb 0.003 0.935 0.770
Tl 0.504 0.637 0.346
O 0.505 0.956 0.988
O 0.005 0.456 0.991
O 0.006 0.004 0.102
O 0.507 0.032 0.217
O 0.007 0.540 0.219
O 0.008 0.077 0.331
O 0.500 0.741 0.524
O 0.501 0.282 0.629
O 0.002 0.802 0.650
O 0.502 0.861 0.751
O 0.003 0.377 0.769
O 0.004 0.919 0.874
Rb has 8 O at 2.81–3.31 Å (and the next at 3.50); K has 12 O at 2.69–3.19 Å; Nb has 4 to 6 O at 1.79–2.21 Å, not counting longer bonds; Tl has 8 O at 2.67–3.17 Å (and the next at 3.23).
